# Phonons of SrCl2 in DFT: Cs2SrRhCl7

Calculated with VASP (r²SCAN+rVV10) and phonopy.

## The displacements

| Run | Atom | Displacement (Å) | Energy above the undisplaced cell (meV) | Restoring force over displacement (eV/Å²) | Electronic steps |
| --- | --- | --- | --- | --- | --- |
| 1 | Cl 1 | −0.0128 −0.0153 0.0000 | 0.62 | 2.591 | 8 |
| 2 | Cl 1 | 0.0128 0.0000 −0.0153 | 0.62 | 3.251 | 8 |
| 3 | Cl 17 | −0.0128 −0.0153 0.0000 | 0.93 | 4.226 | 8 |
| 4 | Cl 17 | 0.0128 0.0000 −0.0153 | 0.50 | 4.557 | 8 |
| 5 | Sr 33 | −0.0128 −0.0153 0.0000 | 0.90 | 4.193 | 8 |
| 6 | Sr 33 | 0.0128 0.0000 −0.0153 | 0.80 | 3.461 | 8 |
| 7 | Cl 1 | 0.0128 0.0153 0.0000 | 0.49 | 2.667 | 8 |
| 8 | Cl 1 | −0.0128 0.0000 0.0153 | 0.73 | 3.363 | 8 |
| 9 | Cl 17 | 0.0128 0.0153 0.0000 | 0.82 | 4.254 | 8 |
| 10 | Cl 17 | −0.0128 0.0000 0.0153 | 1.32 | 4.446 | 8 |
| 11 | Sr 33 | 0.0128 0.0153 0.0000 | 0.83 | 4.170 | 8 |
| 12 | Sr 33 | −0.0128 0.0000 0.0153 | 0.60 | 3.413 | 8 |

## The run that the report quotes

```
DAV:   2    -0.636220043873E+03   -0.16717E-01   -0.22739E-01   624   0.106E+00    0.145E+01
DAV:   3    -0.636225792030E+03   -0.57482E-02   -0.45467E-02   584   0.558E-01    0.110E+00
DAV:   4    -0.636226208876E+03   -0.41685E-03   -0.47945E-03   560   0.166E-01    0.806E-01
DAV:   5    -0.636226327343E+03   -0.11847E-03   -0.58145E-04   632   0.582E-02    0.109E-01
DAV:   6    -0.636226364054E+03   -0.36711E-04   -0.42403E-05   560   0.164E-02    0.549E-02
DAV:   7    -0.636226379394E+03   -0.15340E-04   -0.13540E-05   544   0.102E-02    0.716E-03
DAV:   8    -0.636226380008E+03   -0.61420E-06   -0.56003E-07   352   0.183E-03
   1 F= -.63622638E+03 E0= -.63622638E+03  d E =-.111832E-25
```

```
  FREE ENERGIE OF THE ION-ELECTRON SYSTEM (eV)
  ---------------------------------------------------
  free  energy   TOTEN  =      -636.22638001 eV

  energy  without entropy=     -636.22638001  energy(sigma->0) =     -636.22638001
 POSITION                                       TOTAL-FORCE (eV/Angst)
 -----------------------------------------------------------------------------------
      7.34306     -3.37205      2.98971         0.013796     -0.009395      0.001324
     -0.17888     -7.86811     -5.98412         0.006023     -0.000945      0.001850
     -0.17888     -3.37205      2.98971         0.006023      0.000945      0.001850
     -0.17888     -7.86811      2.98971         0.013796      0.009395      0.001324
      7.70081     -1.12402     -2.98971        -0.004071      0.000000     -0.002345
      7.70081     -5.62008     -2.98971        -0.005362      0.000061     -0.001598
      7.70081     -1.12402      5.98412        -0.006397      0.000000      0.000162
      0.17888     -5.62008     -2.98971        -0.005362     -0.000061     -0.001598
      3.58209     -3.37205      1.49720         0.001913     -0.004172     -0.003634
      3.58209     -7.86811      1.49720         0.005880     -0.000291     -0.001988
      3.58209     -3.37205     -7.47663         0.005880      0.000291     -0.001988
     -3.93985     -7.86811      1.49720         0.001913      0.004172     -0.003634
     11.46178     -1.12402     -1.49720        -0.003196      0.000000     -0.005784
      3.93985     -5.62008      7.47663        -0.005513      0.000934      0.000774
      3.93985     -1.12402     -1.49720        -0.006765      0.000000     -0.000157
      3.93985     -5.62008     -1.49720        -0.005513     -0.000934      0.000774
      4.85293     -1.12402      3.82742        -0.047106      0.000000      0.052275
      4.84008     -5.62008      3.84275         0.003931      0.000295     -0.022982
      4.84008     -1.12402     -5.13108         0.004449      0.000000     -0.024049
      4.84008     -5.62008     -5.13108         0.003931     -0.000295     -0.022982
      2.68186     -3.37205      5.13108         0.004995      0.011213      0.019263
      2.68186     -7.86811      5.13108        -0.003801      0.000270      0.024016
      2.68186     -3.37205     -3.84275        -0.003801     -0.000270      0.024016
      2.68186     -7.86811     -3.84275         0.004995     -0.011213      0.019263
      1.07911     -1.12402      0.64417         0.003376      0.000000      0.024945
      1.07911     -5.62008      0.64417         0.003969      0.000169      0.023141
      8.60105     -1.12402      0.64417         0.006376      0.000000      0.022437
      8.60105     -5.62008      0.64417         0.003969     -0.000169      0.023141
     -1.07911     -3.37205     -0.64417        -0.004442      0.000390     -0.024441
     -1.07911     -7.86811     -0.64417        -0.003150      0.001873     -0.025530
      6.44282     -3.37205     -0.64417        -0.003150     -0.001873     -0.025530
      6.44282     -7.86811     -0.64417        -0.004442     -0.000390     -0.024441
      5.65071     -3.37205      5.52584         0.003427      0.005767      0.000492
     -1.87122     -7.86811     -3.44799         0.001858     -0.000267      0.009520
      5.65071     -3.37205     -3.44799         0.001858      0.000267      0.009520
     -1.87122     -7.86811      5.52584         0.003427     -0.005767      0.000492
      9.39316     -1.12402     -5.52584         0.010634      0.000000     -0.011539
      1.87122     -5.62008      3.44799        -0.003731     -0.002537     -0.010706
      9.39316     -1.12402      3.44799        -0.005315      0.000000     -0.009434
      1.87122     -5.62008     -5.52584        -0.003731      0.002537     -0.010706
      9.41168     -3.37205     -1.03893         0.000393     -0.000743     -0.005435
     -5.63219     -7.86811     -1.03893         0.003938     -0.000233     -0.007796
      1.88974     -3.37205     -1.03893         0.003938      0.000233     -0.007796
      1.88974     -7.86811     -1.03893         0.000393      0.000743     -0.005435
      5.63219     -1.12402      1.03893         0.007021      0.000000     -0.026510
      5.63219     -5.62008      1.03893        -0.002502      0.002162      0.008873
     13.15413     -1.12402      1.03893        -0.002253      0.000000      0.009713
     -1.88974     -5.62008      1.03893        -0.002502     -0.002162      0.008873
 -----------------------------------------------------------------------------------
    total drift:                               -0.000110     -0.000005     -0.000102
```

## Frequencies at the wave vectors that the supercell holds, in THz

(−0.250, 0.500, 0.500): 1.65 1.65 1.81 1.81 2.19 2.19 2.20 2.20 2.95 2.95 3.09 3.09 3.64 3.64 3.85 3.85 4.06 4.06 4.20 4.20 4.46 4.46 4.74 4.74 5.30 5.30 5.72 5.72 6.08 6.08 6.57 6.57 6.65 6.65 6.83 6.83

(0.500, 0.000, 0.000): 1.82 1.82 2.08 2.08 2.28 2.28 2.55 2.55 3.06 3.06 3.16 3.16 3.66 3.66 3.88 3.88 4.06 4.06 4.13 4.13 4.25 4.25 4.76 4.76 5.20 5.20 5.56 5.56 6.24 6.24 6.39 6.39 6.62 6.62 6.65 6.65

Further known sources of error: the phonons' missing dipole–dipole term.
